# Thermal conductivity of the lattice: CeV3SbF20, polymorph S131

The nominal charges in CeV3SbF20 are Ce +3, V +4, Sb +5 and F -1.

Thermal conductivity of the lattice of polymorph S131, from three-phonon and isotope scattering in the learned potential (phono3py, relaxation times, with the terms between branches)
| T (K) | Mean over directions (W/(m K)) | Share from coherence between branches |
| --- | --- | --- |
| 100 | 1.46 | 7% |
| 200 | 0.892 | 26% |
| 300 | 0.778 | 42% |
| 600 | 0.712 | 67% |
| 900 | 0.712 | 77% |

At 300 K, in W/(m K)
| Mean | Error bar | Along a | Along b | Along c | Mean with 30 nm grains |
| --- | --- | --- | --- | --- | --- |
| 0.78 | ±0.17 | 0.604 | 1.41 | 0.445 | 0.683 |

Sources of the error bar of S131, added in quadrature
| Source | Arithmetic | Change (W/(m K)) |
| --- | --- | --- |
| Mesh, carried on to an endless one | (0.778 − 0.719)/(∛(245/100) − 1) | 0.169 |
| Range of the constants | 0.674 − 0.719 | −0.045 |

Diffusivity κ/C and effusivity √(κC) of S131, from the mean conductivity and the harmonic heat capacity
| T (K) | κ (W/(m K)) | C (MJ/(m³ K)) | Diffusivity (mm²/s) | Effusivity (W √s/(m² K)) |
| --- | --- | --- | --- | --- |
| 100 | 1.46 | 1.14 | 1.28 | 1290 |
| 300 | 0.778 | 2.32 | 0.336 | 1340 |
| 600 | 0.712 | 2.72 | 0.262 | 1390 |

The modes of S131 at 300 K, with medians weighted by the heat carried as particles
| Median frequency (THz) | Speed (km/s) | Lifetime (ps) | Mean free path (nm) |
| --- | --- | --- | --- |
| 1.0 | 1.43 | 4.4 | 6.4 |

Anharmonicity of S131
| T (K) | Width ÷ frequency, capped at 100%, mean by heat capacity | Heat capacity in overdamped modes | Anharmonic share of the rms force |
| --- | --- | --- | --- |
| 100 | 1.5% | 0.0% | 21% |
| 300 | 4.7% | 0.0% | 32% |
| 600 | 9.0% | 0.0% | 46% |

Limits and warnings
The bar is the mean's alone, and covers the mesh and the range of the third-order constants, but those constants weren't tested against DFT for S131. It doesn't cover the harmonic supercell's size, four-phonon scattering, the shift of frequencies with temperature or defects, which may matter more.
The formula for the coherence counts beating within one layer, chain or molecular unit as flow, even where no force joins that unit to the next. So it can overstate the conductivity across weak bonds, and with it the mean, which the bar doesn't cover.
The potential has no spins, so magnetic order, its heat capacity and its coupling to the lattice are left out.
In S131 46% of the rms force at 600 K isn't harmonic, so its values at that temperature and above are rough.
No separate long-range electric term is added to the phonons, so the splitting of longitudinal from transverse optical modes is missing at Γ and rough near it.
The values are for a perfect crystal, and assume that the phase survives at each temperature.

Wall time and hardware
The test of anharmonicity, the third-order constants and phono3py's three runs, in the learned potential, for S131 (25 atoms in the cell): 616 s on one H100 and 20 CPU cores, both shared with up to five other calculations.


